# Inelastic neutron scattering: K6Rb6Tl6Hg7Au7F32, polymorph S73

The nominal charges in K6Rb6Tl6Hg7Au7F32 are K +1, Rb +1, Tl +1, Hg +1, Au +1 and F -1.

Inelastic neutron scattering of polymorph S73: peaks of a powder's coherent one-phonon spectrum at 20 K, from the learned potential's phonons, averaged over Q from 2 to 10 1/Å
A peak is a bin, 0.78 meV wide, that stands over three combined standard errors above the dip between it and any higher one. The search starts after the first bin that lies wholly above 0.1 THz, and at most the ten highest are listed.
| Energy (meV) | THz | S (fm² per meV and atom) | Standard error of S over ten batches of directions |
| --- | --- | --- | --- |
| 2.7 | 0.66 | 0.4538 | ±0.0074 |
| 13.7 | 3.31 | 0.1689 | ±0.0018 |
| 16.8 | 4.06 | 0.1072 | ±0.0011 |
| 18.4 | 4.44 | 0.1065 | ±0.0011 |
| 22.3 | 5.39 | 0.1006 | ±0.0012 |
| 24.6 | 5.95 | 0.0781 | ±0.0006 |
| 27.8 | 6.71 | 0.0793 | ±0.0009 |
| 31.7 | 7.66 | 0.0463 | ±0.0005 |
| 38.7 | 9.36 | 0.0320 | ±0.0007 |
| 45.7 | 11.06 | 0.0352 | ±0.0008 |

Limits and warnings
The bars cover the sampling alone. Incoherent scattering, absorption, scattering by several phonons and the modes' widths are left out, as is which Q and E an instrument can reach.
In S73 46% of the rms force at 300 K isn't harmonic, so its values at that temperature and above are rough.
No separate long-range electric term is added to the phonons, so the splitting of longitudinal from transverse optical modes is missing at Γ and rough near it.
Neutrons are strongly absorbed by natural Hg, and that absorption is left out.

Wall time and hardware
The phonons, the pair distributions and the neutron spectra together, in the learned potential, for S73 (64 atoms in the cell): 132 s on one H100 and 20 CPU cores, both shared with up to five other calculations.
